# More states and competing phases in DFT: Se4Si3Cl4

DFT here is VASP in r²SCAN+rVV10.

S60, as DFT relaxed it:
P1; a 5.894, b 10.806, c 20.396, α 83.5, β 82.1, γ 89.8
Si 0.871 0.752 0.142
Si 0.372 0.751 0.142
Si 0.362 0.439 0.375
Si 0.861 0.440 0.376
Si 0.443 0.254 0.111
Si 0.564 0.983 0.364
Si 0.230 0.887 0.609
Si 0.730 0.888 0.609
Si 0.998 0.612 0.881
Si 0.497 0.612 0.882
Si 0.030 0.419 0.626
Si 0.074 0.111 0.848
Se 0.127 0.914 0.129
Se 0.100 0.279 0.398
Se 0.571 0.465 0.459
Se 0.652 0.410 0.292
Se 0.122 0.600 0.354
Se 0.115 0.589 0.157
Se 0.663 0.751 0.056
Se 0.580 0.757 0.228
Se 0.465 0.037 0.634
Se 0.743 0.449 0.895
Se 0.205 0.614 0.968
Se 0.291 0.612 0.795
Se 0.751 0.774 0.870
Se 0.494 0.738 0.585
Se 0.019 0.950 0.525
Se 0.941 0.825 0.692
Cl 0.564 0.093 0.438
Cl 0.763 0.063 0.282
Cl 0.243 0.963 0.343
Cl 0.646 0.102 0.109
Cl 0.248 0.260 0.037
Cl 0.240 0.243 0.201
Cl 0.645 0.407 0.100
Cl 0.685 0.815 0.395
Cl 0.880 0.088 0.938
Cl 0.278 0.264 0.841
Cl 0.870 0.132 0.776
Cl 0.353 0.391 0.646
Cl 0.913 0.262 0.596
Cl 0.833 0.463 0.709
Cl 0.024 0.560 0.552
Cl 0.275 0.961 0.836
Se has 2 Si at 2.28–2.29 Å; Si–Cl contacts of 2.01–2.03 Å.

The relaxation of S60 on the coarser k-mesh, printed by the script:
step   energy/eV  volume/Å³  force/(eV/Å)  pressure/GPa  cycles
   1  -463.48066   1270.676        0.3128         0.749      10
   2  -463.47188   1296.238        0.3067         0.549      10
   3  -463.53041   1274.971        0.0114         0.029      10
   4  -463.69455   1274.971        0.0833        -0.036      10
   5   -463.6849   1300.618        0.0851        -0.215       9
   6  -463.69888   1278.227        0.0039         0.046       9

VASP's OSZICAR for S60, on the final 4×2×1 k-mesh:
       N       E                     dE             d eps       ncg     rms          rms(c)
DAV:   1    -0.463815001617E+03   -0.46382E+03   -0.65396E+00  2216   0.749E+00    0.650E+00
DAV:   2    -0.463702042912E+03    0.11296E+00   -0.35467E-01  2408   0.141E+00    0.443E+00
DAV:   3    -0.463706943064E+03   -0.49002E-02   -0.20654E-01  2464   0.922E-01    0.484E-01
DAV:   4    -0.463699243459E+03    0.76996E-02   -0.41084E-02  2296   0.443E-01    0.262E-01
DAV:   5    -0.463699105379E+03    0.13808E-03   -0.44757E-03  2688   0.123E-01    0.190E-01
DAV:   6    -0.463698965986E+03    0.13939E-03   -0.57013E-04  2632   0.517E-02    0.771E-02
DAV:   7    -0.463698902845E+03    0.63141E-04   -0.15137E-04  2656   0.299E-02    0.262E-02
DAV:   8    -0.463698884001E+03    0.18845E-04   -0.54496E-05  2368   0.250E-02    0.113E-02
DAV:   9    -0.463698881827E+03    0.21737E-05   -0.41547E-05  2168   0.149E-02
   1 F= -.46369888E+03 E0= -.46369888E+03  d E =-.358999E-11

S70, as DFT relaxed it:
P1; a 6.148, b 13.820, c 15.725, α 77.6, β 84.8, γ 88.7
Si 0.316 0.517 0.977
Si 0.074 0.400 0.133
Si 0.669 0.728 0.224
Si 0.192 0.455 0.593
Si 0.545 0.666 0.839
Si 0.852 0.314 0.305
Si 0.523 0.991 0.423
Si 0.010 0.869 0.511
Si 0.648 0.132 0.776
Si 0.213 0.051 0.040
Si 0.338 0.192 0.392
Si 0.787 0.783 0.683
Se 0.460 0.505 0.841
Se 0.937 0.244 0.187
Se 0.402 0.678 0.975
Se 0.980 0.470 0.250
Se 0.493 0.344 0.345
Se 0.910 0.700 0.811
Se 0.951 0.483 0.005
Se 0.441 0.405 0.091
Se 0.420 0.090 0.297
Se 0.881 0.713 0.566
Se 0.441 0.093 0.519
Se 0.924 0.939 0.629
Se 0.421 0.778 0.725
Se 0.980 0.225 0.430
Se 0.881 0.958 0.386
Se 0.368 0.839 0.471
Cl 0.264 0.944 0.971
Cl 0.830 0.698 0.333
Cl 0.977 0.449 0.699
Cl 0.597 0.239 0.845
Cl 0.884 0.734 0.117
Cl 0.443 0.622 0.230
Cl 0.418 0.561 0.586
Cl 0.059 0.169 0.971
Cl 0.348 0.323 0.601
Cl 0.802 0.014 0.845
Cl 0.026 0.994 0.151
Cl 0.513 0.860 0.215
Cl 0.835 0.189 0.665
Cl 0.357 0.086 0.748
Cl 0.503 0.097 0.068
Cl 0.031 0.485 0.483
Se has 2 Si at 2.27–2.29 Å; Si–Cl contacts of 2.02 Å.

The relaxation of S70 on the coarser k-mesh, printed by the script:
step   energy/eV  volume/Å³  force/(eV/Å)  pressure/GPa  cycles
   1  -463.54645   1282.293        0.2235         0.709      10
   2  -463.55225   1308.097        0.2157         0.525       9
   3  -463.58802    1299.43        0.0196         0.034      10

VASP's OSZICAR for S70, on the final 4×2×2 k-mesh:
       N       E                     dE             d eps       ncg     rms          rms(c)
DAV:   1    -0.463755395971E+03   -0.46376E+03   -0.66392E+00  4398   0.758E+00    0.650E+00
DAV:   2    -0.463638827155E+03    0.11657E+00   -0.37035E-01  5000   0.144E+00    0.442E+00
DAV:   3    -0.463643628624E+03   -0.48015E-02   -0.21571E-01  4804   0.899E-01    0.515E-01
DAV:   4    -0.463635483837E+03    0.81448E-02   -0.36988E-02  4648   0.411E-01    0.242E-01
DAV:   5    -0.463635278709E+03    0.20513E-03   -0.46028E-03  5398   0.120E-01    0.155E-01
DAV:   6    -0.463635036804E+03    0.24191E-03   -0.31381E-04  5568   0.481E-02    0.703E-02
DAV:   7    -0.463634884965E+03    0.15184E-03   -0.16814E-04  5720   0.401E-02    0.167E-02
DAV:   8    -0.463634846188E+03    0.38777E-04   -0.14537E-04  5128   0.308E-02    0.124E-02
DAV:   9    -0.463634829508E+03    0.16680E-04   -0.32807E-05  4288   0.199E-02    0.836E-03
DAV:  10    -0.463634830369E+03   -0.86048E-06   -0.24809E-05  3720   0.102E-02
   1 F= -.46363483E+03 E0= -.46363483E+03  d E =-.116152E-12

S80, as DFT relaxed it:
P1; a 6.188, b 13.852, c 15.967, α 67.1, β 84.8, γ 84.1
Si 0.638 0.984 0.462
Si 0.146 0.097 0.348
Si 0.501 0.307 0.648
Si 0.133 0.623 0.448
Si 0.776 0.936 0.645
Si 0.277 0.827 0.754
Si 0.645 0.497 0.946
Si 0.138 0.613 0.834
Si 0.504 0.806 0.144
Si 0.124 0.127 0.949
Si 0.126 0.318 0.257
Si 0.625 0.437 0.138
Se 0.784 0.830 0.565
Se 0.287 0.703 0.692
Se 0.624 0.089 0.543
Se 0.177 0.220 0.408
Se 0.601 0.867 0.785
Se 0.102 0.982 0.668
Se 0.319 0.940 0.429
Se 0.813 0.057 0.323
Se 0.737 0.335 0.057
Se 0.242 0.194 0.199
Se 0.680 0.599 0.026
Se 0.123 0.738 0.895
Se 0.765 0.370 0.276
Se 0.264 0.473 0.173
Se 0.310 0.459 0.922
Se 0.820 0.561 0.807
Cl 0.143 0.028 0.883
Cl 0.663 0.365 0.525
Cl 0.975 0.760 0.370
Cl 0.197 0.278 0.632
Cl 0.659 0.172 0.729
Cl 0.438 0.651 0.465
Cl 0.958 0.063 0.071
Cl 0.486 0.907 0.209
Cl 0.149 0.521 0.385
Cl 0.663 0.870 0.022
Cl 0.969 0.265 0.872
Cl 0.200 0.778 0.127
Cl 0.665 0.670 0.221
Cl 0.426 0.154 0.970
Cl 0.972 0.562 0.571
Cl 0.485 0.412 0.708
Se has 2 Si at 2.25–2.31 Å; Si–Cl contacts of 2.02–2.03 Å.

The relaxation of S80 on the coarser k-mesh, printed by the script:
step   energy/eV  volume/Å³  force/(eV/Å)  pressure/GPa  cycles
   1  -463.62339   1229.837        0.2204         0.748      10
   2  -463.63691    1254.59        0.2181         0.526      10
   3  -463.66591   1251.619        0.0156         0.036      10

VASP's OSZICAR for S80, on the final 4×2×2 k-mesh:
       N       E                     dE             d eps       ncg     rms          rms(c)
DAV:   1    -0.463881658457E+03   -0.46388E+03   -0.66725E+00  4486   0.763E+00    0.651E+00
DAV:   2    -0.463761960438E+03    0.11970E+00   -0.39673E-01  4904   0.148E+00    0.443E+00
DAV:   3    -0.463765136591E+03   -0.31762E-02   -0.21346E-01  4720   0.892E-01    0.560E-01
DAV:   4    -0.463757497594E+03    0.76390E-02   -0.36140E-02  4640   0.404E-01    0.241E-01
DAV:   5    -0.463757239455E+03    0.25814E-03   -0.42511E-03  5320   0.118E-01    0.148E-01
DAV:   6    -0.463756968103E+03    0.27135E-03   -0.28729E-04  5616   0.483E-02    0.676E-02
DAV:   7    -0.463756801169E+03    0.16693E-03   -0.17634E-04  5528   0.411E-02    0.165E-02
DAV:   8    -0.463756761891E+03    0.39278E-04   -0.16965E-04  5088   0.295E-02    0.129E-02
DAV:   9    -0.463756742540E+03    0.19351E-04   -0.21566E-05  3904   0.173E-02    0.852E-03
DAV:  10    -0.463756741918E+03    0.62245E-06   -0.22146E-05  3672   0.105E-02
   1 F= -.46375674E+03 E0= -.46375674E+03  d E =-.477019E-23

S90, as DFT relaxed it:
Pc; a 6.183, b 15.716, c 7.856, α 90.0, β 128.0, γ 90.0
Si 2a 0.068 0.374 0.536
Si 2a 0.531 0.883 0.777
Si 2a 0.555 0.743 0.027
Se 2a 0.284 0.240 0.161
Se 2a 0.339 0.743 0.180
Se 2a 0.788 0.131 0.641
Se 2a 0.807 0.380 0.649
Cl 2a 0.287 0.485 0.656
Cl 2a 0.844 0.624 0.709
Cl 2a 0.766 0.891 0.677
Cl 2a 0.291 0.989 0.666
Se has 2 Si at 2.26–2.29 Å; Si–Cl contacts of 2.04 Å.

The relaxation of S90 on the coarser k-mesh, printed by the script:
step   energy/eV  volume/Å³  force/(eV/Å)  pressure/GPa  cycles
   1  -231.82253    590.767        0.2255         0.811       8
   2  -231.83013    602.656        0.2291         0.575      10
   3  -231.84886    601.787        0.0143         0.044      10

VASP's OSZICAR for S90, on the final 4×4×2 k-mesh:
       N       E                     dE             d eps       ncg     rms          rms(c)
DAV:   1    -0.231995313959E+03   -0.23200E+03   -0.33286E+00  3772   0.731E+00    0.462E+00
DAV:   2    -0.231936109234E+03    0.59205E-01   -0.13862E-01  4184   0.128E+00    0.311E+00
DAV:   3    -0.231940092096E+03   -0.39829E-02   -0.10817E-01  4024   0.832E-01    0.304E-01
DAV:   4    -0.231935296336E+03    0.47958E-02   -0.16485E-02  3848   0.399E-01    0.130E-01
DAV:   5    -0.231935418641E+03   -0.12231E-03   -0.23826E-03  4464   0.116E-01    0.777E-02
DAV:   6    -0.231935420942E+03   -0.23001E-05   -0.14057E-04  4352   0.371E-02    0.300E-02
DAV:   7    -0.231935421790E+03   -0.84809E-06   -0.20469E-05  3792   0.154E-02
   1 F= -.23193542E+03 E0= -.23193542E+03  d E =-.527989E-21

S100, as DFT relaxed it:
P1; a 5.940, b 5.975, c 19.922, α 95.6, β 91.7, γ 115.9
Si 0.038 0.460 0.630
Si 0.539 0.456 0.630
Si 0.712 0.095 0.881
Si 0.267 0.112 0.132
Si 0.272 0.611 0.132
Si 0.828 0.921 0.380
Se 0.422 0.760 0.607
Se 0.156 0.157 0.652
Se 0.745 0.377 0.542
Se 0.833 0.541 0.717
Se 0.284 0.338 0.045
Se 0.950 0.712 0.109
Se 0.589 0.011 0.154
Se 0.255 0.385 0.219
Cl 0.053 0.113 0.864
Cl 0.579 0.918 0.963
Cl 0.743 0.447 0.898
Cl 0.474 0.900 0.799
Cl 0.088 0.030 0.460
Cl 0.501 0.649 0.404
Cl 0.768 0.214 0.357
Cl 0.956 0.794 0.299
Se has 2 Si at 2.28–2.29 Å; Si–Cl contacts of 2.02–2.03 Å.

The relaxation of S100 on the coarser k-mesh, printed by the script:
step   energy/eV  volume/Å³  force/(eV/Å)  pressure/GPa  cycles
   1  -231.74748     627.52        0.2215         0.696      10
   2  -231.74396    640.142        0.2153         0.469      10
   3  -231.76502    631.076        0.0199         0.021      10

VASP's OSZICAR for S100, on the final 5×5×2 k-mesh:
       N       E                     dE             d eps       ncg     rms          rms(c)
DAV:   1    -0.231817117194E+03   -0.23182E+03   -0.32802E+00  4920   0.734E+00    0.456E+00
DAV:   2    -0.231759765013E+03    0.57352E-01   -0.17323E-01  5440   0.136E+00    0.311E+00
DAV:   3    -0.231762536528E+03   -0.27715E-02   -0.10561E-01  5364   0.883E-01    0.334E-01
DAV:   4    -0.231757981879E+03    0.45546E-02   -0.18198E-02  5048   0.402E-01    0.172E-01
DAV:   5    -0.231757906070E+03    0.75809E-04   -0.24344E-03  6076   0.117E-01    0.116E-01
DAV:   6    -0.231757813110E+03    0.92960E-04   -0.17637E-04  5984   0.436E-02    0.510E-02
DAV:   7    -0.231757767387E+03    0.45723E-04   -0.73493E-05  6144   0.298E-02    0.130E-02
DAV:   8    -0.231757757297E+03    0.10091E-04   -0.37566E-05  5752   0.223E-02    0.721E-03
DAV:   9    -0.231757753551E+03    0.37459E-05   -0.10662E-05  4280   0.120E-02
   1 F= -.23175775E+03 E0= -.23175775E+03  d E =-.245747E-15

S120, as DFT relaxed it:
P1; a 6.226, b 10.488, c 11.629, α 115.0, β 96.1, γ 95.0
Si 0.168 0.752 0.493
Si 0.921 0.499 0.494
Si 0.415 0.394 0.024
Si 0.076 0.879 0.970
Si 0.407 0.996 0.480
Si 0.667 0.246 0.482
Se 0.351 0.958 0.654
Se 0.847 0.443 0.656
Se 0.216 0.793 0.319
Se 0.745 0.301 0.320
Se 0.306 0.205 0.494
Se 0.765 0.032 0.458
Se 0.814 0.711 0.518
Se 0.281 0.546 0.482
Cl 0.231 0.025 0.144
Cl 0.533 0.209 0.981
Cl 0.869 0.736 0.994
Cl 0.127 0.385 0.088
Cl 0.632 0.554 0.163
Cl 0.297 0.777 0.861
Cl 0.907 0.976 0.880
Cl 0.370 0.428 0.865
Se has 2 Si at 2.28–2.29 Å; Si–Cl contacts of 2.02–2.03 Å.

The relaxation of S120 on the coarser k-mesh, printed by the script:
step   energy/eV  volume/Å³  force/(eV/Å)  pressure/GPa  cycles
   1  -231.66094    669.393        0.2416         0.662      10
   2  -231.66283     682.86        0.2341         0.474      10
   3  -231.68077    677.264        0.0187         0.028      10

VASP's OSZICAR for S120, on the final 4×3×3 k-mesh:
       N       E                     dE             d eps       ncg     rms          rms(c)
DAV:   1    -0.231739553557E+03   -0.23174E+03   -0.32461E+00  3548   0.730E+00    0.457E+00
DAV:   2    -0.231684121023E+03    0.55433E-01   -0.17297E-01  4168   0.136E+00    0.312E+00
DAV:   3    -0.231686306864E+03   -0.21858E-02   -0.94364E-02  3924   0.832E-01    0.394E-01
DAV:   4    -0.231682960816E+03    0.33460E-02   -0.15928E-02  3676   0.377E-01    0.183E-01
DAV:   5    -0.231682870686E+03    0.90130E-04   -0.19152E-03  4652   0.110E-01    0.107E-01
DAV:   6    -0.231682752814E+03    0.11787E-03   -0.15717E-04  4424   0.442E-02    0.462E-02
DAV:   7    -0.231682692173E+03    0.60641E-04   -0.74971E-05  4696   0.326E-02    0.126E-02
DAV:   8    -0.231682671109E+03    0.21064E-04   -0.49557E-05  4496   0.297E-02    0.797E-03
DAV:   9    -0.231682669313E+03    0.17958E-05   -0.32725E-05  4008   0.169E-02
   1 F= -.23168267E+03 E0= -.23168267E+03  d E =-.110164E-11

S150, as DFT relaxed it:
C2/c; a 21.748, b 10.130, c 5.570, α 90.0, β 90.1, γ 90.0
Si 8f 0.868 0.750 0.750
Si 4e 0.000 0.750 0.750
Se 8f 0.567 0.872 0.475
Se 8f 0.567 0.372 0.524
Cl 8f 0.812 0.367 0.455
Cl 8f 0.812 0.867 0.546
Se has 2 Si at 2.26–2.28 Å; Si–Cl contacts of 2.04 Å.

The relaxation of S150 on the coarser k-mesh, printed by the script:
step   energy/eV  volume/Å³  force/(eV/Å)  pressure/GPa  cycles
   1  -231.75193    609.175        0.2304         0.707       8
   2  -231.75049    621.438        0.2302         0.515      10
   3  -231.76968     613.59        0.0075         0.049      10

VASP's OSZICAR for S150, on the final 4×3×2 k-mesh:
       N       E                     dE             d eps       ncg     rms          rms(c)
DAV:   1    -0.231827510078E+03   -0.23183E+03   -0.32515E+00  2632   0.728E+00    0.457E+00
DAV:   2    -0.231770342459E+03    0.57168E-01   -0.13776E-01  2784   0.127E+00    0.311E+00
DAV:   3    -0.231774599518E+03   -0.42571E-02   -0.95452E-02  2976   0.781E-01    0.315E-01
DAV:   4    -0.231770702569E+03    0.38969E-02   -0.14816E-02  2800   0.380E-01    0.137E-01
DAV:   5    -0.231770860344E+03   -0.15778E-03   -0.18416E-03  3068   0.105E-01    0.758E-02
DAV:   6    -0.231770858909E+03    0.14354E-05   -0.10850E-04  3032   0.338E-02    0.297E-02
DAV:   7    -0.231770861329E+03   -0.24202E-05   -0.17847E-05  2432   0.150E-02
   1 F= -.23177086E+03 E0= -.23177086E+03  d E =-.198775E-14
